# More states and competing phases in DFT: MoXeO3

DFT here is VASP in r²SCAN+rVV10.

S138, as DFT relaxed it:
P1; a 7.749, b 10.968, c 18.142, α 84.5, β 89.8, γ 90.0
Mo 0.255 0.088 0.418
Mo 0.253 0.228 0.583
Mo 0.325 0.420 0.420
Mo 0.253 0.562 0.583
Mo 0.253 0.754 0.418
Mo 0.322 0.895 0.582
Mo 0.753 0.088 0.419
Mo 0.751 0.228 0.583
Mo 0.825 0.420 0.420
Mo 0.752 0.561 0.583
Mo 0.754 0.754 0.418
Mo 0.824 0.894 0.582
Xe 0.364 0.131 0.000
Xe 0.922 0.823 0.003
Xe 0.052 0.599 0.192
Xe 0.911 0.376 0.997
Xe 0.024 0.015 0.186
Xe 0.037 0.670 0.810
Xe 0.547 0.298 0.187
Xe 0.027 0.073 0.816
Xe 0.413 0.583 0.002
Xe 0.524 0.366 0.813
Xe 0.523 0.852 0.167
Xe 0.532 0.892 0.837
O 0.283 0.104 0.327
O 0.279 0.213 0.675
O 0.029 0.085 0.429
O 0.028 0.229 0.573
O 0.284 0.249 0.450
O 0.283 0.066 0.551
O 0.309 0.434 0.328
O 0.274 0.547 0.675
O 0.049 0.419 0.432
O 0.028 0.564 0.571
O 0.287 0.582 0.449
O 0.288 0.399 0.552
O 0.270 0.769 0.326
O 0.298 0.880 0.674
O 0.029 0.752 0.433
O 0.047 0.896 0.567
O 0.291 0.916 0.449
O 0.287 0.733 0.552
O 0.766 0.104 0.327
O 0.764 0.213 0.675
O 0.529 0.086 0.434
O 0.528 0.230 0.568
O 0.789 0.249 0.450
O 0.787 0.066 0.552
O 0.803 0.434 0.328
O 0.769 0.548 0.675
O 0.549 0.417 0.434
O 0.528 0.563 0.569
O 0.786 0.582 0.450
O 0.791 0.399 0.553
O 0.780 0.767 0.326
O 0.807 0.880 0.674
O 0.529 0.752 0.430
O 0.547 0.897 0.570
O 0.789 0.916 0.448
O 0.783 0.733 0.552
Mo has 5 O at 1.67–2.15 Å, not counting any longer bonds.

The relaxation of S138 on the coarser k-mesh, printed by the script:
step   energy/eV  volume/Å³  force/(eV/Å)  pressure/GPa  cycles
   1  -905.99612   1535.392        0.4788         0.242      10
   2  -905.99454   1517.363        0.4788         0.387      11
   3  -906.12807   1534.685        0.1227         0.024      16
   4  -906.14374   1536.433        0.0441         0.025      11
   5   -906.1451   1537.425        0.0335         -0.02      12
   6  -906.21009   1537.425        0.1033        -0.029       9
   7  -906.20639   1519.827        0.1013         0.111      10
   8   -906.2202   1534.815         0.039        -0.019      11

VASP's OSZICAR for S138, on the final 3×2×2 k-mesh:
       N       E                     dE             d eps       ncg     rms          rms(c)
DAV:   1    -0.906915652600E+03   -0.90692E+03   -0.10544E+01  6615   0.139E+01    0.570E+00
DAV:   2    -0.906454901714E+03    0.46075E+00   -0.21167E+00  8085   0.994E+00    0.461E+00
DAV:   3    -0.906213216558E+03    0.24169E+00   -0.32275E-01  7935   0.397E+00    0.136E+00
DAV:   4    -0.906218790499E+03   -0.55739E-02   -0.84278E-02  7560   0.119E+00    0.639E-01
DAV:   5    -0.906220176767E+03   -0.13863E-02   -0.10837E-02  7980   0.543E-01    0.176E-01
DAV:   6    -0.906220214110E+03   -0.37343E-04   -0.15449E-03  7440   0.190E-01    0.771E-02
DAV:   7    -0.906220206919E+03    0.71911E-05   -0.40668E-04  7770   0.992E-02    0.414E-02
DAV:   8    -0.906220203878E+03    0.30410E-05   -0.43378E-05  4890   0.439E-02
   1 F= -.90622020E+03 E0= -.90622020E+03  d E =-.865597E-15

S90, as DFT relaxed it:
P1; a 7.741, b 10.989, c 18.048, α 77.9, β 88.6, γ 90.0
Mo 0.259 0.703 0.584
Mo 0.197 0.927 0.416
Mo 0.259 0.370 0.583
Mo 0.197 0.595 0.416
Mo 0.260 0.037 0.583
Mo 0.199 0.261 0.416
Mo 0.759 0.704 0.584
Mo 0.697 0.928 0.416
Mo 0.760 0.370 0.583
Mo 0.699 0.595 0.416
Mo 0.760 0.037 0.583
Mo 0.697 0.261 0.416
Xe 0.930 0.208 0.026
Xe 0.383 0.470 0.978
Xe 0.469 0.166 0.176
Xe 0.889 0.699 0.973
Xe 0.983 0.057 0.829
Xe 0.399 0.901 0.027
Xe 0.993 0.450 0.178
Xe 0.977 0.461 0.813
Xe 0.951 0.849 0.178
Xe 0.492 0.562 0.184
Xe 0.483 0.207 0.839
Xe 0.474 0.802 0.812
O 0.237 0.672 0.678
O 0.221 0.958 0.322
O 0.985 0.707 0.570
O 0.472 0.923 0.430
O 0.226 0.547 0.553
O 0.232 0.083 0.447
O 0.235 0.335 0.677
O 0.210 0.629 0.322
O 0.985 0.376 0.569
O 0.473 0.591 0.426
O 0.223 0.215 0.551
O 0.234 0.750 0.447
O 0.238 0.007 0.677
O 0.231 0.292 0.322
O 0.985 0.041 0.570
O 0.473 0.255 0.432
O 0.224 0.881 0.553
O 0.234 0.418 0.446
O 0.734 0.671 0.678
O 0.721 0.960 0.322
O 0.485 0.709 0.570
O 0.972 0.922 0.430
O 0.722 0.548 0.552
O 0.734 0.084 0.447
O 0.738 0.337 0.677
O 0.733 0.628 0.323
O 0.485 0.374 0.570
O 0.973 0.589 0.434
O 0.726 0.215 0.552
O 0.732 0.751 0.448
O 0.734 0.007 0.677
O 0.714 0.292 0.322
O 0.485 0.043 0.568
O 0.973 0.258 0.427
O 0.725 0.881 0.553
O 0.733 0.417 0.447
Mo has 5 O at 1.67–2.15 Å, not counting any longer bonds.

The relaxation of S90 on the coarser k-mesh, printed by the script:
step   energy/eV  volume/Å³  force/(eV/Å)  pressure/GPa  cycles
   1  -906.08952   1488.538        0.5033         0.218       9
   2  -906.09077   1470.917        0.5055         0.363      11
   3  -906.18772   1476.697        0.3357         0.197      11
   4  -906.22972   1486.515          0.22         0.101      11
   5  -906.26831   1491.345        0.1299         0.099      11
   6  -906.28238   1497.562        0.0645        -0.012      11
   7  -906.28343     1500.8        0.0333        -0.007      13

VASP's OSZICAR for S90, on the final 3×2×2 k-mesh:
       N       E                     dE             d eps       ncg     rms          rms(c)
DAV:   1    -0.906960755769E+03   -0.90696E+03   -0.10555E+01  6495   0.140E+01    0.554E+00
DAV:   2    -0.906514399672E+03    0.44636E+00   -0.19841E+00  8070   0.966E+00    0.446E+00
DAV:   3    -0.906297261419E+03    0.21714E+00   -0.30121E-01  7845   0.384E+00    0.137E+00
DAV:   4    -0.906302217787E+03   -0.49564E-02   -0.77172E-02  7770   0.120E+00    0.675E-01
DAV:   5    -0.906303309471E+03   -0.10917E-02   -0.11327E-02  8025   0.562E-01    0.178E-01
DAV:   6    -0.906303301944E+03    0.75269E-05   -0.15456E-03  7440   0.196E-01    0.782E-02
DAV:   7    -0.906303283799E+03    0.18145E-04   -0.43004E-04  7740   0.102E-01    0.407E-02
DAV:   8    -0.906303279033E+03    0.47661E-05   -0.46021E-05  4875   0.459E-02
   1 F= -.90630328E+03 E0= -.90630328E+03  d E =-.394505E-38

S144, as DFT relaxed it:
P2; a 3.922, b 3.721, c 28.123, α 90.0, β 91.1, γ 90.0
Mo 2e 0.579 0.736 0.259
Mo 2e 0.562 0.236 0.639
Xe 2e 0.983 0.237 0.881
Xe 1b 0.000 0.737 0.500
Xe 1c 0.500 0.739 0.000
O 2e 0.527 0.736 0.200
O 2e 0.023 0.736 0.267
O 2e 0.507 0.236 0.278
O 2e 0.510 0.236 0.580
O 2e 0.006 0.236 0.647
O 2e 0.490 0.736 0.658
Mo has 5 O at 1.67–2.20 Å, not counting any longer bonds.

The relaxation of S144 on the coarser k-mesh, printed by the script:
step   energy/eV  volume/Å³  force/(eV/Å)  pressure/GPa  cycles
   1  -301.95337    417.055        0.4706         0.286       9
   2  -301.95785    408.748        0.4634         0.708      10
   3  -301.99685    410.572        0.0858        -0.046      15
   4   -301.9979    410.388        0.0182         0.007      11

VASP's OSZICAR for S144, on the final 6×6×1 k-mesh:
       N       E                     dE             d eps       ncg     rms          rms(c)
DAV:   1    -0.302491702689E+03   -0.30249E+03   -0.38587E+00  4572   0.153E+01    0.458E+00
DAV:   2    -0.302208473430E+03    0.28323E+00   -0.12290E+00  5344   0.152E+01    0.373E+00
DAV:   3    -0.302009484321E+03    0.19899E+00   -0.18084E-01  5306   0.586E+00    0.894E-01
DAV:   4    -0.302012590067E+03   -0.31057E-02   -0.54055E-02  5088   0.148E+00    0.425E-01
DAV:   5    -0.302012908136E+03   -0.31807E-03   -0.70682E-03  5436   0.696E-01    0.167E-01
DAV:   6    -0.302012895495E+03    0.12642E-04   -0.10371E-03  5144   0.317E-01    0.981E-02
DAV:   7    -0.302012830102E+03    0.65393E-04   -0.36786E-04  5238   0.199E-01    0.424E-02
DAV:   8    -0.302012829385E+03    0.71668E-06   -0.96812E-05  5024   0.936E-02    0.247E-02
DAV:   9    -0.302012829282E+03    0.10322E-06   -0.19083E-05  3552   0.342E-02
   1 F= -.30201283E+03 E0= -.30201283E+03  d E =-.392500E-18

S204, as DFT relaxed it:
P1; a 5.336, b 5.336, c 19.678, α 93.1, β 93.8, γ 93.2
Mo 0.112 0.677 0.084
Mo 0.612 0.176 0.084
Mo 0.896 0.323 0.934
Mo 0.395 0.823 0.934
Xe 0.242 0.252 0.508
Xe 0.323 0.295 0.726
Xe 0.712 0.726 0.392
Xe 0.184 0.203 0.287
O 0.392 0.883 0.056
O 0.385 0.398 0.072
O 0.855 0.325 0.849
O 0.353 0.823 0.849
O 0.653 0.174 0.168
O 0.122 0.101 0.946
O 0.154 0.676 0.168
O 0.116 0.615 0.962
O 0.615 0.116 0.961
O 0.885 0.898 0.071
O 0.623 0.601 0.946
O 0.892 0.383 0.056
Mo has 5 O at 1.67–2.15 Å, not counting any longer bonds.

The relaxation of S204 on the coarser k-mesh, printed by the script:
step   energy/eV  volume/Å³  force/(eV/Å)  pressure/GPa  cycles
   1  -301.92129    559.002        0.4821         0.232      12
   2  -301.91896    547.857        0.4716         0.468      18
   3  -301.96921    555.347        0.0493         0.017      15
   4   -301.9712    557.213        0.0178         0.026      12

VASP's OSZICAR for S204, on the final 5×5×2 k-mesh:
       N       E                     dE             d eps       ncg     rms          rms(c)
DAV:   1    -0.302390091270E+03   -0.30239E+03   -0.37528E+00  7186   0.143E+01    0.426E+00
DAV:   2    -0.302130151030E+03    0.25994E+00   -0.12499E+00  8872   0.131E+01    0.350E+00
DAV:   3    -0.301969859417E+03    0.16029E+00   -0.19609E-01  8740   0.533E+00    0.849E-01
DAV:   4    -0.301973307674E+03   -0.34483E-02   -0.52843E-02  8224   0.139E+00    0.392E-01
DAV:   5    -0.301974243909E+03   -0.93624E-03   -0.54532E-03  8701   0.574E-01    0.147E-01
DAV:   6    -0.301974298041E+03   -0.54131E-04   -0.67899E-04  8176   0.218E-01    0.582E-02
DAV:   7    -0.301974395593E+03   -0.97553E-04   -0.23089E-04  8408   0.111E-01    0.235E-02
DAV:   8    -0.301974427715E+03   -0.32121E-04   -0.21083E-05  5696   0.446E-02    0.122E-02
DAV:   9    -0.301974437106E+03   -0.93910E-05   -0.77315E-06  4447   0.277E-02    0.785E-03
DAV:  10    -0.301974437787E+03   -0.68137E-06   -0.60294E-06  4312   0.207E-02
   1 F= -.30197444E+03 E0= -.30197444E+03  d E =-.134923E-49

S198, as DFT relaxed it:
C2/m; a 29.216, b 3.720, c 3.922, α 90.0, β 96.7, γ 90.0
Mo 4i 0.299 0.000 0.620
Xe 4i 0.435 0.500 0.194
O 4i 0.356 0.000 0.625
O 4i 0.292 0.000 0.056
O 4i 0.281 0.500 0.530
Mo has 5 O at 1.67–2.20 Å, not counting any longer bonds.

The relaxation of S198 on the coarser k-mesh, printed by the script:
step   energy/eV  volume/Å³  force/(eV/Å)  pressure/GPa  cycles
   1  -150.93197    214.154        0.4678           0.3      11
   2  -150.93302    209.888         0.469         0.723      11
   3  -150.95384    211.508        0.0691        -0.025      13
   4  -150.95427    211.691        0.0144         0.009      12

VASP's OSZICAR for S198, on the final 6×6×2 k-mesh:
       N       E                     dE             d eps       ncg     rms          rms(c)
DAV:   1    -0.151750042351E+03   -0.15175E+03   -0.23514E+00  5971   0.174E+01    0.562E+00
DAV:   2    -0.151290574545E+03    0.45947E+00   -0.19835E+00  6796   0.264E+01    0.470E+00
DAV:   3    -0.150961716583E+03    0.32886E+00   -0.30552E-01  6433   0.102E+01    0.739E-01
DAV:   4    -0.150963502898E+03   -0.17863E-02   -0.81165E-02  5804   0.206E+00    0.461E-01
DAV:   5    -0.150962439732E+03    0.10632E-02   -0.11614E-02  6432   0.994E-01    0.279E-01
DAV:   6    -0.150961715414E+03    0.72432E-03   -0.27090E-03  6009   0.735E-01    0.113E-01
DAV:   7    -0.150961667014E+03    0.48400E-04   -0.91540E-04  6216   0.290E-01    0.578E-02
DAV:   8    -0.150961593976E+03    0.73038E-04   -0.60369E-05  6520   0.120E-01    0.231E-02
DAV:   9    -0.150961583334E+03    0.10642E-04   -0.51085E-05  5528   0.543E-02    0.124E-02
DAV:  10    -0.150961579831E+03    0.35030E-05   -0.17169E-05  4960   0.375E-02    0.386E-03
DAV:  11    -0.150961580284E+03   -0.45245E-06   -0.55746E-06  3360   0.154E-02
   1 F= -.15096158E+03 E0= -.15096158E+03  d E =-.716601E-23

S86, as DFT relaxed it:
P1; a 8.294, b 10.684, c 17.633, α 87.8, β 81.1, γ 74.5
Mo 0.475 0.532 0.574
Mo 0.981 0.830 0.408
Mo 0.807 0.698 0.575
Mo 0.648 0.664 0.406
Mo 0.807 0.199 0.576
Mo 0.315 0.497 0.406
Mo 0.141 0.366 0.575
Mo 0.980 0.330 0.408
Mo 0.141 0.864 0.576
Mo 0.648 0.162 0.407
Mo 0.475 0.031 0.576
Mo 0.314 0.996 0.408
Xe 0.832 0.525 0.853
Xe 0.177 0.512 0.029
Xe 0.405 0.328 0.814
Xe 0.376 0.747 0.165
Xe 0.058 0.131 0.791
Xe 0.380 0.226 0.186
Xe 0.708 0.205 0.987
Xe 0.777 0.404 0.172
Xe 0.294 0.742 0.837
Xe 0.247 0.061 0.002
Xe 0.690 0.933 0.819
Xe 0.819 0.888 0.148
O 0.161 0.646 0.420
O 0.628 0.383 0.561
O 0.626 0.640 0.543
O 0.497 0.555 0.436
O 0.025 0.819 0.312
O 0.430 0.547 0.669
O 0.827 0.480 0.419
O 0.962 0.549 0.560
O 0.959 0.806 0.545
O 0.829 0.722 0.438
O 0.693 0.654 0.311
O 0.761 0.707 0.670
O 0.495 0.312 0.418
O 0.960 0.049 0.565
O 0.960 0.306 0.545
O 0.828 0.222 0.439
O 0.357 0.485 0.310
O 0.759 0.215 0.671
O 0.161 0.145 0.421
O 0.294 0.216 0.564
O 0.294 0.473 0.543
O 0.163 0.388 0.438
O 0.023 0.313 0.312
O 0.097 0.385 0.670
O 0.827 0.979 0.422
O 0.295 0.716 0.561
O 0.292 0.973 0.546
O 0.162 0.888 0.440
O 0.698 0.146 0.312
O 0.096 0.872 0.672
O 0.494 0.812 0.422
O 0.628 0.882 0.562
O 0.626 0.140 0.544
O 0.495 0.055 0.439
O 0.359 0.980 0.313
O 0.435 0.044 0.672
Mo has 5 O at 1.67–2.16 Å, not counting any longer bonds.

The relaxation of S86 on the coarser k-mesh, printed by the script:
step   energy/eV  volume/Å³  force/(eV/Å)  pressure/GPa  cycles
   1  -906.14593   1500.565        0.4905         0.227      10
   2  -906.14601   1483.367        0.4954         0.358      14
   3  -906.24217   1488.144        0.2835          0.18      11
   4  -906.28263   1495.882        0.1342         0.101      12
   5  -906.29822   1498.175        0.0209         0.036      11
   6  -906.29969   1498.175        0.0207         0.043      10
   7  -906.29413   1515.054        0.0273        -0.059      11
   8  -906.30056   1495.085        0.0127         0.016      11
   9  -906.29945   1487.512        0.0289         0.015      11

VASP's OSZICAR for S86, on the final 3×3×2 k-mesh:
       N       E                     dE             d eps       ncg     rms          rms(c)
DAV:   1    -0.906932373994E+03   -0.90693E+03   -0.10543E+01  8100   0.140E+01    0.547E+00
DAV:   2    -0.906500583136E+03    0.43179E+00   -0.19149E+00 10110   0.955E+00    0.436E+00
DAV:   3    -0.906295150103E+03    0.20543E+00   -0.29123E-01  9840   0.380E+00    0.135E+00
DAV:   4    -0.906300565673E+03   -0.54156E-02   -0.71153E-02  9735   0.121E+00    0.685E-01
DAV:   5    -0.906301768809E+03   -0.12031E-02   -0.11597E-02  9915   0.567E-01    0.176E-01
DAV:   6    -0.906301793820E+03   -0.25011E-04   -0.15952E-03  9375   0.202E-01    0.785E-02
DAV:   7    -0.906301798396E+03   -0.45765E-05   -0.45293E-04  9810   0.103E-01    0.416E-02
DAV:   8    -0.906301804108E+03   -0.57112E-05   -0.45244E-05  6015   0.464E-02
   1 F= -.90630180E+03 E0= -.90630180E+03  d E =-.139207E-31

S111, as DFT relaxed it:
P1; a 7.749, b 8.284, c 18.244, α 82.8, β 82.3, γ 62.1
Mo 0.119 0.139 0.078
Mo 0.103 0.418 0.914
Mo 0.869 0.640 0.077
Mo 0.852 0.918 0.914
Mo 0.618 0.139 0.078
Mo 0.603 0.418 0.914
Mo 0.369 0.640 0.077
Mo 0.353 0.918 0.914
Xe 0.797 0.406 0.491
Xe 0.203 0.379 0.305
Xe 0.772 0.678 0.686
Xe 0.484 0.791 0.311
Xe 0.125 0.007 0.659
Xe 0.852 0.040 0.332
Xe 0.486 0.261 0.682
Xe 0.179 0.642 0.500
O 0.120 0.123 0.170
O 0.104 0.434 0.822
O 0.398 0.142 0.063
O 0.824 0.416 0.928
O 0.038 0.395 0.047
O 0.183 0.163 0.944
O 0.867 0.624 0.169
O 0.852 0.934 0.822
O 0.148 0.642 0.064
O 0.574 0.916 0.929
O 0.789 0.895 0.047
O 0.934 0.663 0.944
O 0.613 0.123 0.170
O 0.606 0.434 0.822
O 0.897 0.142 0.065
O 0.324 0.416 0.927
O 0.538 0.395 0.047
O 0.684 0.163 0.944
O 0.366 0.624 0.169
O 0.358 0.935 0.822
O 0.647 0.642 0.064
O 0.074 0.916 0.926
O 0.287 0.895 0.047
O 0.433 0.663 0.944
Mo has 5 O at 1.67–2.15 Å, not counting any longer bonds.

The relaxation of S111 on the coarser k-mesh, printed by the script:
step   energy/eV  volume/Å³  force/(eV/Å)  pressure/GPa  cycles
   1  -604.02658   1020.936        0.4931         0.229      10
   2  -604.02564   1006.457        0.4975         0.394      14
   3  -604.12249   1017.585        0.1241         0.047      13
   4  -604.13063   1021.691         0.067         0.035      11
   5  -604.13236   1023.335        0.0248         0.011      13

VASP's OSZICAR for S111, on the final 4×3×2 k-mesh:
       N       E                     dE             d eps       ncg     rms          rms(c)
DAV:   1    -0.604640312171E+03   -0.60464E+03   -0.73246E+00  7784   0.142E+01    0.472E+00
DAV:   2    -0.604313484468E+03    0.32683E+00   -0.16141E+00  9160   0.102E+01    0.381E+00
DAV:   3    -0.604150980214E+03    0.16250E+00   -0.25005E-01  9224   0.413E+00    0.113E+00
DAV:   4    -0.604154484796E+03   -0.35046E-02   -0.57831E-02  8672   0.122E+00    0.553E-01
DAV:   5    -0.604155638684E+03   -0.11539E-02   -0.82416E-03  9024   0.566E-01    0.148E-01
DAV:   6    -0.604155666442E+03   -0.27759E-04   -0.10314E-03  8408   0.192E-01    0.616E-02
DAV:   7    -0.604155682167E+03   -0.15724E-04   -0.30786E-04  8688   0.967E-02    0.298E-02
DAV:   8    -0.604155687717E+03   -0.55503E-05   -0.19720E-05  4584   0.398E-02
   1 F= -.60415569E+03 E0= -.60415569E+03  d E =-.817103E-23

S59, as DFT relaxed it:
P-1; a 5.338, b 5.338, c 17.376, α 93.5, β 94.9, γ 93.1
Mo 2i 0.614 0.679 0.085
Mo 2i 0.114 0.179 0.085
Xe 2i 0.768 0.264 0.566
Xe 2i 0.302 0.790 0.685
O 2i 0.892 0.885 0.053
O 2i 0.886 0.400 0.071
O 2i 0.338 0.319 0.819
O 2i 0.840 0.821 0.819
O 2i 0.614 0.100 0.929
O 2i 0.608 0.615 0.946
Mo has 5 O at 1.67–2.15 Å, not counting any longer bonds.

The relaxation of S59 on the coarser k-mesh, printed by the script:
step   energy/eV  volume/Å³  force/(eV/Å)  pressure/GPa  cycles
   1  -302.05505    486.549        0.4826         0.264      14
   2  -302.05392    495.625         0.449         0.122      14
   3  -302.09925    489.277        0.1497         0.085      12
   4  -302.10738    491.105        0.0227         0.067      11
   5  -302.10773    491.429        0.0084        -0.007      13

VASP's OSZICAR for S59, on the final 5×5×2 k-mesh:
       N       E                     dE             d eps       ncg     rms          rms(c)
DAV:   1    -0.302411448503E+03   -0.30241E+03   -0.35950E+00  6994   0.141E+01    0.365E+00
DAV:   2    -0.302213176315E+03    0.19827E+00   -0.88034E-01  8832   0.109E+01    0.297E+00
DAV:   3    -0.302108432105E+03    0.10474E+00   -0.13787E-01  8614   0.447E+00    0.810E-01
DAV:   4    -0.302110391721E+03   -0.19596E-02   -0.35113E-02  8248   0.128E+00    0.408E-01
DAV:   5    -0.302111070369E+03   -0.67865E-03   -0.50840E-03  8678   0.577E-01    0.122E-01
DAV:   6    -0.302111077660E+03   -0.72902E-05   -0.53051E-04  8240   0.206E-01    0.503E-02
DAV:   7    -0.302111116429E+03   -0.38769E-04   -0.18038E-04  8239   0.101E-01    0.226E-02
DAV:   8    -0.302111131821E+03   -0.15392E-04   -0.83572E-06  4328   0.365E-02    0.127E-02
DAV:   9    -0.302111138399E+03   -0.65777E-05   -0.54876E-06  4040   0.260E-02    0.698E-03
DAV:  10    -0.302111140020E+03   -0.16216E-05   -0.35252E-06  3960   0.191E-02
   1 F= -.30211114E+03 E0= -.30211114E+03  d E =-.909092E-59

S31, as DFT relaxed it:
P-1; a 3.921, b 7.347, c 15.515, α 88.2, β 83.0, γ 90.0
Mo 2i 0.877 0.619 0.094
Mo 2i 0.123 0.881 0.906
Xe 2i 0.474 0.651 0.615
Xe 2i 0.089 0.849 0.381
O 2i 0.868 0.611 0.202
O 2i 0.132 0.888 0.798
O 2i 0.441 0.620 0.080
O 2i 0.559 0.880 0.920
O 2i 0.972 0.871 0.059
O 2i 0.028 0.629 0.941
Mo has 5 O at 1.67–2.20 Å, not counting any longer bonds.

The relaxation of S31 on the coarser k-mesh, printed by the script:
step   energy/eV  volume/Å³  force/(eV/Å)  pressure/GPa  cycles
   1  -302.04937    447.155        0.4798         0.262       8
   2  -302.04773    438.237        0.4908         0.564      11
   3  -302.09312    442.752         0.053         0.012      14
   4  -302.09453    443.343        0.0167         0.007      12

VASP's OSZICAR for S31, on the final 6×3×2 k-mesh:
       N       E                     dE             d eps       ncg     rms          rms(c)
DAV:   1    -0.302322399730E+03   -0.30232E+03   -0.35317E+00  5228   0.144E+01    0.322E+00
DAV:   2    -0.302170374255E+03    0.15203E+00   -0.58240E-01  6576   0.935E+00    0.236E+00
DAV:   3    -0.302108222154E+03    0.62152E-01   -0.93973E-02  6660   0.370E+00    0.759E-01
DAV:   4    -0.302108844840E+03   -0.62269E-03   -0.19378E-02  6432   0.117E+00    0.404E-01
DAV:   5    -0.302109460583E+03   -0.61574E-03   -0.39516E-03  6672   0.526E-01    0.114E-01
DAV:   6    -0.302109441039E+03    0.19544E-04   -0.48844E-04  6528   0.250E-01    0.507E-02
DAV:   7    -0.302109437101E+03    0.39384E-05   -0.16563E-04  6312   0.105E-01    0.274E-02
DAV:   8    -0.302109433462E+03    0.36387E-05   -0.19158E-05  4152   0.513E-02
   1 F= -.30210943E+03 E0= -.30210943E+03  d E =-.136369E-34

S12, as DFT relaxed it:
P-1; a 3.926, b 7.333, c 15.611, α 90.1, β 96.5, γ 90.0
Mo 2i 0.378 0.125 0.906
Mo 2i 0.378 0.624 0.906
Xe 2i 0.709 0.629 0.397
Xe 2i 0.194 0.126 0.354
O 2i 0.374 0.622 0.799
O 2i 0.626 0.874 0.201
O 2i 0.943 0.125 0.920
O 2i 0.473 0.875 0.941
O 2i 0.943 0.625 0.920
O 2i 0.473 0.375 0.941
Mo has 4 O at 1.67–1.94 Å.

The relaxation of S12 on the coarser k-mesh, printed by the script:
step   energy/eV  volume/Å³  force/(eV/Å)  pressure/GPa  cycles
   1   -302.0773    450.227         0.469         0.266       8
   2  -302.07538    441.256        0.4773         0.614      10
   3  -302.11958     446.49        0.0593         0.007      14
   4  -302.12049    447.111        0.0334        -0.013      12
   5  -302.12069    446.651        0.0199         0.023      12

VASP's OSZICAR for S12, on the final 6×3×2 k-mesh:
       N       E                     dE             d eps       ncg     rms          rms(c)
DAV:   1    -0.302338756965E+03   -0.30234E+03   -0.35047E+00  5316   0.143E+01    0.315E+00
DAV:   2    -0.302188682026E+03    0.15007E+00   -0.56214E-01  6512   0.918E+00    0.226E+00
DAV:   3    -0.302134791436E+03    0.53891E-01   -0.90114E-02  6704   0.354E+00    0.747E-01
DAV:   4    -0.302134951571E+03   -0.16013E-03   -0.17018E-02  6424   0.117E+00    0.407E-01
DAV:   5    -0.302135516913E+03   -0.56534E-03   -0.41422E-03  6616   0.534E-01    0.113E-01
DAV:   6    -0.302135483240E+03    0.33673E-04   -0.52976E-04  6640   0.244E-01    0.492E-02
DAV:   7    -0.302135479748E+03    0.34916E-05   -0.17082E-04  6272   0.105E-01    0.278E-02
DAV:   8    -0.302135476699E+03    0.30490E-05   -0.22461E-05  4504   0.524E-02
   1 F= -.30213548E+03 E0= -.30213548E+03  d E =-.215850E-26
